# A search for the first reaction for F1-1: Na2Li3In2Cu3Ag2Sn4S2O12

Its self-consistent runs, the preliminary ones and those for corrections included. Energies and band edges depend on the cutoff and k-points, and different programs and functionals share no zero
| Program | Functional | Cutoff (eV) | Cell | Å³/atom | k-points | Energy (eV) | Pressure (GPa) | Largest force (eV/Å) |
| --- | --- | --- | --- | --- | --- | --- | --- | --- |
| VASP | r2scan+rvv10 (spin) | 500 | In16O24 | 13.093 | 4 | −570.43758 |  | 0.0326 |
| VASP | r2scan+rvv10 | 600 | In16O24 | 13.003 | 3 | −570.41631 | 0.024 | 0.0049 |
| VASP | r2scan+rvv10 | 600 | In16O24 | 13.003 | 8 | −570.43170 | 0.065 | 0.0064 |
| VASP | r2scan+rvv10 (spin) | 500 | Sn2O4 | 12.091 | 15 | −83.33456 |  | 0.0493 |
| VASP | r2scan+rvv10 | 600 | Sn2O4 | 12.034 | 12 | −83.33603 | −0.226 | 0.0032 |
| VASP | r2scan+rvv10 | 600 | Sn2O4 | 12.034 | 42 | −83.34061 | −0.148 | 0.0051 |
| VASP | r2scan+rvv10 (spin) | 500 | Na1In1S2 | 21.059 | 10 | −45.67285 |  | 0.0413 |
| VASP | r2scan+rvv10 | 600 | Na1In1S2 | 20.640 | 8 | −45.62071 | 0.138 | 0.0192 |
| VASP | r2scan+rvv10 | 600 | Na1In1S2 | 20.640 | 35 | −45.68149 | 0.060 | 0.0417 |
| VASP | r2scan+rvv10 (spin) | 500 | Li4Sn2O6 | 9.649 | 15 | −124.83000 |  | 0.0270 |
| VASP | r2scan+rvv10 | 600 | Li4Sn2O6 | 9.570 | 10 | −124.84735 | 0.087 | 0.0088 |
| VASP | r2scan+rvv10 | 600 | Li4Sn2O6 | 9.570 | 60 | −124.85040 | 0.076 | 0.0086 |
| VASP | r2scan+rvv10 (spin) | 500 | Na4S2O8 | 12.435 | 12 | −103.03082 |  | 0.0555 |
| VASP | r2scan+rvv10 | 600 | Na4S2O8 | 12.143 | 7 | −103.09043 | 0.019 | 0.0029 |
| VASP | r2scan+rvv10 | 600 | Na4S2O8 | 12.143 | 28 | −103.09106 | 0.049 | 0.0031 |
| VASP | r2scan+rvv10 (spin) | 500 | Na4In4Sn4O16 | 12.288 | 8 | −346.30389 |  | 0.1001 |
| VASP | r2scan+rvv10 | 600 | Na4In4Sn4O16 | 12.152 | 8 | −346.31914 | 0.001 | 0.0151 |
| VASP | r2scan+rvv10 | 600 | Na4In4Sn4O16 | 12.152 | 20 | −346.32817 | 0.006 | 0.0152 |
| VASP | r2scan+rvv10 | 600 | C1O2 | 650.000 | 1 | −25.19194 | −0.000 | 0.0065 |
| VASP | r2scan+rvv10 | 600 | C1O2 | 650.000 | 1 | −25.19194 | −0.000 | 0.0066 |
| VASP | r2scan+rvv10 (spin) | 500 | C4O8 | 17.268 | 4 | −101.83379 |  | 0.3835 |
| VASP | r2scan+rvv10 | 600 | C4O8 | 13.412 | 4 | −102.13509 | −0.075 | 0.0238 |
| VASP | r2scan+rvv10 | 600 | C4O8 | 13.446 | 4 | −102.13466 | −0.008 | 0.0006 |
| VASP | r2scan+rvv10 | 600 | C4O8 | 13.446 | 15 | −102.13500 | −0.185 | 0.0004 |
| VASP | r2scan+rvv10 (spin) | 500 | C4O8 | 14.733 | 6 | −102.00402 |  | 0.3249 |
| VASP | r2scan+rvv10 | 600 | C4O8 | 13.441 | 4 | −102.13432 | −0.039 | 0.0099 |
| VASP | r2scan+rvv10 | 600 | C4O8 | 13.441 | 15 | −102.13514 | −0.208 | 0.0097 |
| VASP | r2scan+rvv10 (spin) | 500 | C2O4 | 14.759 | 18 | −50.96311 |  | 0.3321 |
| VASP | r2scan+rvv10 | 600 | C2O4 | 13.429 | 15 | −51.01568 | −0.078 | 0.0307 |
| VASP | r2scan+rvv10 | 600 | C2O4 | 13.429 | 60 | −51.01582 | −0.232 | 0.0301 |
| VASP | r2scan+rvv10 (spin) | 500 | Li4C2O6 | 9.665 | 15 | −95.10647 |  | 0.1235 |
| VASP | r2scan+rvv10 | 600 | Li4C2O6 | 9.507 | 9 | −95.16042 | −0.010 | 0.0060 |
| VASP | r2scan+rvv10 | 600 | Li4C2O6 | 9.507 | 55 | −95.15992 | −0.153 | 0.0059 |
| VASP | r2scan+rvv10 (spin) | 500 | Na2Cu10S6 | 16.087 | 6 | −167.04808 |  | 0.0173 |
| VASP | r2scan+rvv10 | 600 | Na2Cu10S6 | 15.688 | 8 | −167.03317 | −0.006 | 0.0023 |
| VASP | r2scan+rvv10 (spin) | 500 | Na2Cu10S6 | 15.688 | 15 | −167.05952 |  | 0.0102 |
| VASP | r2scan+rvv10 | 500 | Na2Cu10S6 | 15.688 | 15 | −167.05953 |  | 0.0106 |
| VASP | r2scan+rvv10 | 600 | Na2Cu10S6 | 15.688 | 28 | −167.02551 | −0.015 | 0.0064 |
| VASP | r2scan+rvv10 (spin) | 500 | In15Sn1O24 | 13.058 | 6 | −572.08551 |  | 0.0756 |
| VASP | r2scan+rvv10 | 600 | In15Sn1O24 | 13.086 | 6 | −572.06689 | −0.129 | 0.0063 |
| VASP | r2scan+rvv10 | 600 | In15Sn1O24 | 13.086 | 23 | −572.01597 | −0.066 | 0.0042 |
| VASP | r2scan+rvv10 (spin) | 500 | Na3Li3C3O9 | 10.743 | 12 | −139.16893 |  | 0.1379 |
| VASP | r2scan+rvv10 | 600 | Na3Li3C3O9 | 10.546 | 6 | −139.24035 | 0.003 | 0.0169 |
| VASP | r2scan+rvv10 | 600 | Na3Li3C3O9 | 10.546 | 20 | −139.24123 | −0.078 | 0.0171 |
| VASP | r2scan+rvv10 (spin) | 500 | Na3Li1Sn2O6 | 11.455 | 14 | −121.46807 |  | 0.0359 |
| VASP | r2scan+rvv10 | 600 | Na3Li1Sn2O6 | 11.305 | 10 | −121.48380 | 0.090 | 0.0090 |
| VASP | r2scan+rvv10 | 600 | Na3Li1Sn2O6 | 11.305 | 53 | −121.48602 | 0.077 | 0.0083 |
